# More states and competing phases in DFT: KY6AgAuBr21

DFT here is VASP in r²SCAN+rVV10.

S427, as DFT relaxed it:
P1; a 7.129, b 12.911, c 19.905, α 95.2, β 94.7, γ 90.4
K 0.631 0.992 0.749
K 0.232 0.428 0.386
Y 0.142 0.026 0.566
Y 0.639 0.216 0.563
Y 0.387 0.788 0.232
Y 0.362 0.202 0.914
Y 0.205 0.902 0.909
Y 0.238 0.096 0.228
Y 0.757 0.516 0.567
Y 0.299 0.720 0.571
Y 0.733 0.293 0.219
Y 0.703 0.700 0.897
Y 0.840 0.402 0.902
Y 0.877 0.594 0.221
Ag 0.691 0.951 0.080
Ag 0.391 0.545 0.045
Au 0.386 0.922 0.384
Au 0.164 0.447 0.738
Br 0.155 0.663 0.131
Br 0.226 0.044 0.806
Br 0.815 0.055 0.480
Br 0.013 0.847 0.623
Br 0.566 0.982 0.294
Br 0.554 0.016 0.948
Br 0.181 0.374 0.989
Br 0.366 0.174 0.653
Br 0.059 0.909 0.258
Br 0.637 0.233 0.822
Br 0.161 0.852 0.455
Br 0.339 0.936 0.125
Br 0.681 0.746 0.145
Br 0.328 0.133 0.471
Br 0.116 0.306 0.811
Br 0.669 0.292 0.998
Br 0.982 0.193 0.314
Br 0.491 0.913 0.593
Br 0.890 0.120 0.657
Br 0.075 0.095 0.969
Br 0.471 0.247 0.312
Br 0.419 0.204 0.134
Br 0.542 0.510 0.836
Br 0.535 0.641 0.476
Br 0.417 0.398 0.535
Br 0.035 0.400 0.173
Br 0.033 0.583 0.872
Br 0.405 0.749 0.982
Br 0.102 0.582 0.660
Br 0.804 0.458 0.325
Br 0.905 0.827 0.815
Br 0.897 0.334 0.499
Br 0.544 0.476 0.171
Br 0.903 0.119 0.139
Br 0.020 0.604 0.487
Br 0.412 0.784 0.811
Br 0.930 0.832 0.997
Br 0.690 0.721 0.318
Br 0.741 0.381 0.670
Br 0.595 0.659 0.660
Br 0.754 0.559 0.006
Br 0.202 0.646 0.309
K has 7 or 8 Br at 3.20–3.71 Å; Y has 7 Br at 2.77–3.10 Å; Ag has 5 Br at 2.74–3.06 Å; Au has 2 Br at 2.45–2.48 Å.

The relaxation of S427 on the coarser k-mesh, printed by the script:
step    energy/eV  volume/Å³  force/(eV/Å)  pressure/GPa  cycles
   1  -1053.08488   1806.457        0.2162           0.7      14
   2  -1053.08604   1835.911        0.2119         0.388      14
   3  -1053.15936   1821.162         0.035         0.073      13
   4  -1053.16199   1818.318        0.0102         0.018      13

VASP's OSZICAR for S427, on the final 3×2×2 k-mesh:
       N       E                     dE             d eps       ncg     rms          rms(c)
DAV:   1    -0.105333968766E+04   -0.10533E+04   -0.11015E+01  6528   0.926E+00    0.536E+00
DAV:   2    -0.105324149145E+04    0.98196E-01   -0.96673E-01  9312   0.325E+00    0.312E+00
DAV:   3    -0.105321680514E+04    0.24686E-01   -0.31079E-01  9276   0.170E+00    0.234E+00
DAV:   4    -0.105321719381E+04   -0.38867E-03   -0.40790E-02  8568   0.463E-01    0.230E+00
DAV:   5    -0.105321551866E+04    0.16752E-02   -0.18162E-02  9792   0.123E+00    0.829E-01
DAV:   6    -0.105321544840E+04    0.70259E-04   -0.17055E-02  8088   0.301E-01    0.737E-01
DAV:   7    -0.105321322481E+04    0.22236E-02   -0.39313E-03  9528   0.547E-01    0.681E-01
DAV:   8    -0.105321328357E+04   -0.58761E-04   -0.44453E-03  9708   0.193E-01    0.322E-01
DAV:   9    -0.105321335441E+04   -0.70842E-04   -0.15051E-04  7236   0.637E-02    0.245E-01
DAV:  10    -0.105321328656E+04    0.67857E-04   -0.59316E-04  9048   0.230E-01    0.111E-01
DAV:  11    -0.105321331488E+04   -0.28325E-04   -0.44463E-04  8472   0.495E-02    0.921E-02
DAV:  12    -0.105321328719E+04    0.27697E-04   -0.23142E-05  4320   0.589E-02    0.134E-02
DAV:  13    -0.105321329087E+04   -0.36896E-05   -0.37604E-05  4404   0.191E-02
   1 F= -.10532133E+04 E0= -.10532133E+04  d E =-.160452E-45

S490, as DFT relaxed it:
P1; a 7.099, b 12.931, c 20.638, α 104.5, β 95.1, γ 90.3
K 0.624 0.564 0.735
K 0.706 0.544 0.377
Y 0.137 0.398 0.560
Y 0.631 0.209 0.568
Y 0.721 0.177 0.230
Y 0.306 0.392 0.905
Y 0.175 0.697 0.906
Y 0.870 0.871 0.234
Y 0.774 0.907 0.575
Y 0.275 0.705 0.567
Y 0.357 0.676 0.225
Y 0.673 0.901 0.914
Y 0.815 0.209 0.913
Y 0.215 0.373 0.222
Ag 0.153 0.008 0.076
Ag 0.852 0.574 0.047
Au 0.886 0.052 0.384
Au 0.370 0.978 0.740
Br 0.900 0.262 0.138
Br 0.511 0.573 0.885
Br 0.052 0.826 0.492
Br 0.378 0.326 0.657
Br 0.544 0.999 0.259
Br 0.021 0.492 0.837
Br 0.638 0.391 0.999
Br 0.526 0.758 0.479
Br 0.057 0.080 0.292
Br 0.093 0.208 0.822
Br 0.438 0.502 0.517
Br 0.817 0.991 0.127
Br 0.385 0.181 0.140
Br 0.664 0.008 0.457
Br 0.579 0.289 0.820
Br 0.127 0.312 0.999
Br 0.174 0.828 0.321
Br 0.210 0.596 0.669
Br 0.863 0.383 0.650
Br 0.214 0.580 0.010
Br 0.687 0.753 0.312
Br 0.634 0.718 0.134
Br 0.691 0.013 0.800
Br 0.303 0.215 0.480
Br 0.951 0.109 0.616
Br 0.031 0.541 0.172
Br 0.531 0.107 0.964
Br 0.876 0.771 0.988
Br 0.619 0.773 0.651
Br 0.274 0.566 0.329
Br 0.378 0.797 0.823
Br 0.948 0.570 0.518
Br 0.528 0.472 0.185
Br 0.161 0.805 0.149
Br 0.819 0.288 0.473
Br 0.893 0.763 0.818
Br 0.398 0.860 0.004
Br 0.467 0.297 0.316
Br 0.457 0.034 0.605
Br 0.091 0.872 0.674
Br 0.013 0.028 0.945
Br 0.957 0.348 0.315
K has 7 or 8 Br at 3.16–3.75 Å; Y has 7 Br at 2.77–3.08 Å; Ag has 4 or 5 Br at 2.72–3.09 Å; Au has 2 Br at 2.44–2.49 Å.

The relaxation of S490 on the coarser k-mesh, printed by the script:
step    energy/eV  volume/Å³  force/(eV/Å)  pressure/GPa  cycles
   1  -1053.03355   1816.202        0.2225         0.691      13
   2  -1053.03237   1847.103        0.2198         0.382      12
   3  -1053.11245   1825.967         0.018         0.034      13

VASP's OSZICAR for S490, on the final 4×2×2 k-mesh:
       N       E                     dE             d eps       ncg     rms          rms(c)
DAV:   1    -0.105328249854E+04   -0.10533E+04   -0.11262E+01  9660   0.931E+00    0.527E+00
DAV:   2    -0.105319801793E+04    0.84481E-01   -0.10181E+00 13908   0.348E+00    0.313E+00
DAV:   3    -0.105317162064E+04    0.26397E-01   -0.34059E-01 13812   0.200E+00    0.236E+00
DAV:   4    -0.105317219512E+04   -0.57448E-03   -0.48355E-02 12684   0.528E-01    0.226E+00
DAV:   5    -0.105316989930E+04    0.22958E-02   -0.23708E-02 14172   0.150E+00    0.763E-01
DAV:   6    -0.105317002674E+04   -0.12744E-03   -0.20584E-02 11916   0.298E-01    0.599E-01
DAV:   7    -0.105316774283E+04    0.22839E-02   -0.40333E-03 14136   0.614E-01    0.600E-01
DAV:   8    -0.105316786561E+04   -0.12278E-03   -0.48307E-03 14292   0.192E-01    0.277E-01
DAV:   9    -0.105316790303E+04   -0.37416E-04   -0.16918E-04 11592   0.390E-02    0.175E-01
DAV:  10    -0.105316786742E+04    0.35608E-04   -0.38136E-04 13860   0.171E-01    0.531E-02
DAV:  11    -0.105316789488E+04   -0.27459E-04   -0.30985E-04 12852   0.543E-02    0.689E-02
DAV:  12    -0.105316787738E+04    0.17501E-04   -0.11212E-05  6024   0.428E-02
   1 F= -.10531679E+04 E0= -.10531679E+04  d E =-.560030E-20

S344, as DFT relaxed it:
P1; a 7.120, b 12.977, c 20.021, α 95.5, β 95.7, γ 90.3
K 0.648 0.994 0.751
K 0.235 0.425 0.391
Y 0.153 0.024 0.566
Y 0.653 0.216 0.564
Y 0.388 0.782 0.235
Y 0.341 0.202 0.910
Y 0.201 0.904 0.908
Y 0.246 0.094 0.232
Y 0.767 0.515 0.566
Y 0.300 0.717 0.571
Y 0.726 0.298 0.219
Y 0.711 0.701 0.902
Y 0.841 0.391 0.905
Y 0.872 0.596 0.221
Ag 0.372 0.547 0.042
Ag 0.212 0.598 0.780
Au 0.648 0.012 0.127
Au 0.386 0.921 0.385
Br 0.148 0.665 0.131
Br 0.220 0.038 0.802
Br 0.823 0.055 0.480
Br 0.021 0.847 0.622
Br 0.566 0.979 0.296
Br 0.537 0.019 0.950
Br 0.169 0.367 0.999
Br 0.383 0.172 0.652
Br 0.058 0.909 0.254
Br 0.625 0.233 0.823
Br 0.162 0.851 0.454
Br 0.334 0.934 0.125
Br 0.671 0.742 0.147
Br 0.335 0.131 0.472
Br 0.112 0.314 0.819
Br 0.652 0.290 0.999
Br 0.980 0.190 0.310
Br 0.498 0.910 0.593
Br 0.903 0.117 0.656
Br 0.048 0.094 0.959
Br 0.479 0.245 0.315
Br 0.395 0.214 0.138
Br 0.574 0.513 0.827
Br 0.530 0.634 0.475
Br 0.423 0.395 0.540
Br 0.025 0.403 0.172
Br 0.054 0.579 0.891
Br 0.410 0.753 0.981
Br 0.126 0.573 0.650
Br 0.805 0.457 0.325
Br 0.913 0.809 0.811
Br 0.890 0.334 0.491
Br 0.535 0.478 0.172
Br 0.919 0.128 0.131
Br 0.016 0.605 0.483
Br 0.421 0.785 0.810
Br 0.933 0.837 0.994
Br 0.696 0.720 0.321
Br 0.783 0.379 0.667
Br 0.610 0.659 0.659
Br 0.737 0.556 0.005
Br 0.204 0.643 0.309
K has 7 or 8 Br at 3.20–3.70 Å; Y has 7 Br at 2.79–3.13 Å; Ag has 4 or 5 Br at 2.59–3.08 Å; Au has 2 Br at 2.43–2.46 Å.

The relaxation of S344 on the coarser k-mesh, printed by the script:
step    energy/eV  volume/Å³  force/(eV/Å)  pressure/GPa  cycles
   1  -1053.13318   1816.823        0.2113         0.695      15
   2  -1053.13541   1848.507        0.2111         0.353      13
   3  -1053.20514   1831.844        0.0201         0.015      12

VASP's OSZICAR for S344, on the final 4×2×2 k-mesh:
       N       E                     dE             d eps       ncg     rms          rms(c)
DAV:   1    -0.105337782065E+04   -0.10534E+04   -0.11239E+01  9672   0.940E+00    0.526E+00
DAV:   2    -0.105328917855E+04    0.88642E-01   -0.10347E+00 13992   0.347E+00    0.303E+00
DAV:   3    -0.105326218974E+04    0.26989E-01   -0.32722E-01 13800   0.195E+00    0.234E+00
DAV:   4    -0.105326326578E+04   -0.10760E-02   -0.45089E-02 12744   0.514E-01    0.230E+00
DAV:   5    -0.105326229292E+04    0.97286E-03   -0.21579E-02 13704   0.151E+00    0.873E-01
DAV:   6    -0.105326227547E+04    0.17455E-04   -0.24717E-02 11808   0.365E-01    0.625E-01
DAV:   7    -0.105325945720E+04    0.28183E-02   -0.46428E-03 13956   0.664E-01    0.726E-01
DAV:   8    -0.105325950230E+04   -0.45093E-04   -0.56688E-03 13620   0.200E-01    0.349E-01
DAV:   9    -0.105325952032E+04   -0.18027E-04   -0.29883E-04 14076   0.799E-02    0.210E-01
DAV:  10    -0.105325947199E+04    0.48333E-04   -0.60631E-04 13752   0.195E-01    0.551E-02
DAV:  11    -0.105325950099E+04   -0.28996E-04   -0.34547E-04 12804   0.575E-02    0.703E-02
DAV:  12    -0.105325947576E+04    0.25231E-04   -0.12387E-05  6288   0.472E-02    0.188E-02
DAV:  13    -0.105325946985E+04    0.59075E-05   -0.18999E-05  6492   0.459E-02
   1 F= -.10532595E+04 E0= -.10532595E+04  d E =-.646597E-29

S61, as DFT relaxed it:
P1; a 9.807, b 12.539, c 17.735, α 92.7, β 105.0, γ 105.4
K 0.797 0.389 0.657
K 0.206 0.644 0.366
Y 0.199 0.668 0.860
Y 0.793 0.696 0.492
Y 0.371 0.758 0.103
Y 0.654 0.612 0.242
Y 0.205 0.324 0.528
Y 0.789 0.357 0.153
Y 0.345 0.417 0.777
Y 0.628 0.271 0.914
Y 0.218 0.007 0.195
Y 0.783 0.020 0.830
Y 0.363 0.090 0.436
Y 0.648 0.936 0.589
Ag 0.959 0.140 0.078
Ag 0.014 0.883 0.957
Au 0.131 0.838 0.724
Au 0.009 0.326 0.335
Br 0.784 0.144 0.176
Br 0.940 0.910 0.094
Br 0.094 0.434 0.237
Br 0.244 0.220 0.171
Br 0.787 0.919 0.473
Br 0.916 0.714 0.362
Br 0.343 0.634 0.748
Br 0.480 0.740 0.976
Br 0.641 0.714 0.603
Br 0.525 0.622 0.366
Br 0.193 0.444 0.885
Br 0.088 0.673 0.994
Br 0.376 0.541 0.133
Br 0.648 0.828 0.212
Br 0.752 0.804 0.848
Br 0.919 0.608 0.770
Br 0.051 0.114 0.940
Br 0.221 0.900 0.864
Br 0.806 0.586 0.135
Br 0.909 0.357 0.023
Br 0.374 0.312 0.424
Br 0.473 0.403 0.654
Br 0.657 0.394 0.270
Br 0.514 0.290 0.040
Br 0.227 0.105 0.554
Br 0.083 0.312 0.658
Br 0.349 0.200 0.808
Br 0.624 0.487 0.885
Br 0.789 0.483 0.497
Br 0.919 0.221 0.431
Br 0.086 0.782 0.584
Br 0.215 0.537 0.519
Br 0.773 0.244 0.801
Br 0.915 0.019 0.706
Br 0.366 0.977 0.082
Br 0.492 0.074 0.316
Br 0.631 0.052 0.940
Br 0.512 0.953 0.706
Br 0.228 0.781 0.218
Br 0.094 0.010 0.322
Br 0.370 0.875 0.475
Br 0.645 0.151 0.549
K has 6 Br at 3.08–3.24 Å; Y has 6 Br at 2.66–2.91 Å; Ag has 5 Br at 2.69–3.05 Å; Au has 2 Br at 2.41–2.43 Å.

The relaxation of S61 on the coarser k-mesh, printed by the script:
step    energy/eV  volume/Å³  force/(eV/Å)  pressure/GPa  cycles
   1  -1053.55191   2008.448        0.2068         0.492      11
   2  -1053.53304   2048.855        0.2064         0.248      13
   3   -1053.6112   2015.071        0.0297        -0.003      13

VASP's OSZICAR for S61, on the final 3×2×2 k-mesh:
       N       E                     dE             d eps       ncg     rms          rms(c)
DAV:   1    -0.105376038359E+04   -0.10538E+04   -0.10556E+01  6546   0.947E+00    0.520E+00
DAV:   2    -0.105365747812E+04    0.10291E+00   -0.95969E-01  9084   0.347E+00    0.313E+00
DAV:   3    -0.105363274907E+04    0.24729E-01   -0.29823E-01  8142   0.130E+00    0.230E+00
DAV:   4    -0.105363219551E+04    0.55356E-03   -0.38036E-02  8544   0.543E-01    0.233E+00
DAV:   5    -0.105363091177E+04    0.12837E-02   -0.68616E-03  9852   0.315E-01    0.125E+00
DAV:   6    -0.105363075049E+04    0.16128E-03   -0.52483E-03  8892   0.338E-01    0.108E+00
DAV:   7    -0.105363033277E+04    0.41772E-03   -0.23250E-03  8592   0.211E-01    0.537E-01
DAV:   8    -0.105363035118E+04   -0.18412E-04   -0.80626E-04  9408   0.803E-02    0.392E-01
DAV:   9    -0.105363038224E+04   -0.31063E-04   -0.24922E-05  4728   0.498E-02    0.352E-01
DAV:  10    -0.105363039447E+04   -0.12232E-04   -0.18719E-04  7596   0.769E-02    0.414E-02
DAV:  11    -0.105363039346E+04    0.10088E-05   -0.72625E-05  5508   0.505E-02
   1 F= -.10536304E+04 E0= -.10536304E+04  d E =-.590399E-21

S1599, as DFT relaxed it:
Cm; a 14.239, b 13.363, c 10.950, α 90.0, β 110.7, γ 90.0
K 2a 0.625 0.500 0.785
Y 4b 0.264 0.652 0.493
Y 4b 0.975 0.660 0.821
Y 4b 0.114 0.151 0.168
Ag 2a 0.838 0.500 0.392
Au 2a 0.117 0.500 0.147
Br 4b 0.938 0.262 0.036
Br 4b 0.809 0.728 0.310
Br 2a 0.488 0.500 0.009
Br 2a 0.875 0.500 0.893
Br 2a 0.755 0.500 0.128
Br 4b 0.077 0.750 0.374
Br 4b 0.975 0.191 0.638
Br 2a 0.102 0.500 0.360
Br 2a 0.635 0.500 0.364
Br 2a 0.360 0.500 0.395
Br 4b 0.767 0.698 0.679
Br 4b 0.156 0.768 0.951
Br 2a 0.973 0.500 0.624
Br 2a 0.272 0.500 0.681
Br 2a 0.136 0.500 0.936
K has 9 Br at 3.33–3.76 Å; Y has 7 Br at 2.78–3.07 Å; Ag has 3 Br at 2.59–2.79 Å; Au has 2 Br at 2.41–2.42 Å.

The relaxation of S1599 on the coarser k-mesh, printed by the script:
step   energy/eV  volume/Å³  force/(eV/Å)  pressure/GPa  cycles
   1  -526.12237     966.34        0.1947         0.624      12
   2  -526.12261    985.773        0.1895         0.291      13
   3  -526.15426    974.669        0.0102         0.008      12

VASP's OSZICAR for S1599, on the final 3×3×3 k-mesh:
       N       E                     dE             d eps       ncg     rms          rms(c)
DAV:   1    -0.526230094882E+03   -0.52623E+03   -0.56874E+00  4456   0.124E+01    0.508E+00
DAV:   2    -0.526167336418E+03    0.62758E-01   -0.45010E-01  6176   0.361E+00    0.282E+00
DAV:   3    -0.526157622606E+03    0.97138E-02   -0.19369E-01  5712   0.271E+00    0.162E+00
DAV:   4    -0.526156226115E+03    0.13965E-02   -0.26841E-02  5656   0.910E-01    0.141E+00
DAV:   5    -0.526155683673E+03    0.54244E-03   -0.21383E-02  5464   0.190E+00    0.302E-01
DAV:   6    -0.526155346879E+03    0.33679E-03   -0.13531E-02  5216   0.422E-01    0.340E-01
DAV:   7    -0.526154680544E+03    0.66634E-03   -0.17710E-03  6000   0.447E-01    0.338E-01
DAV:   8    -0.526154623361E+03    0.57183E-04   -0.18696E-03  5904   0.281E-01    0.838E-02
DAV:   9    -0.526154649436E+03   -0.26076E-04   -0.28415E-04  5424   0.147E-01    0.209E-02
DAV:  10    -0.526154654603E+03   -0.51663E-05   -0.63215E-05  4312   0.378E-02
   1 F= -.52615465E+03 E0= -.52615465E+03  d E =-.179816E-50
